# A search under pressure: Rb2Sr2AsN

DFT here is VASP in r²SCAN+rVV10.

S1 at 1.5 GPa, as DFT relaxed it:
C2/m; a 12.548, b 5.166, c 11.482, α 90.0, β 102.8, γ 90.0
Rb 4i 0.681 0.000 0.234
Rb 4i 0.864 0.000 0.995
Sr 4i 0.675 0.000 0.545
Sr 4i 0.526 0.500 0.653
As 4i 0.890 0.500 0.195
N 4i 0.643 0.500 0.502
Rb has 3 or 4 As/N at 3.33–3.77 Å; Sr has 4 As/N at 2.45–3.26 Å.

VASP's OSZICAR for S1 at 1.5 GPa, and the stress from its OUTCAR, to which the script adds a correction for the finite basis (the Pulay stress):
       N       E                     dE             d eps       ncg     rms          rms(c)
DAV:   1    -0.197030483496E+03   -0.19703E+03   -0.10573E+01  4397   0.126E+01    0.387E+01
DAV:   2    -0.196234426247E+03    0.79606E+00   -0.75395E+00  5616   0.995E+00    0.134E+01
DAV:   3    -0.196223661776E+03    0.10764E-01   -0.19228E+00  5173   0.471E+00    0.127E+01
DAV:   4    -0.196160194437E+03    0.63467E-01   -0.22364E-01  5120   0.204E+00    0.508E+00
DAV:   5    -0.196155154899E+03    0.50395E-02   -0.26474E-01  4880   0.151E+00    0.302E+00
DAV:   6    -0.196150337824E+03    0.48171E-02   -0.25953E-02  5304   0.746E-01    0.185E+00
DAV:   7    -0.196150389580E+03   -0.51756E-04   -0.33156E-03  5816   0.212E-01    0.392E-01
DAV:   8    -0.196150051798E+03    0.33778E-03   -0.22834E-03  4968   0.174E-01    0.296E-01
DAV:   9    -0.196150068152E+03   -0.16354E-04   -0.17151E-04  4720   0.550E-02    0.203E-01
DAV:  10    -0.196150052169E+03    0.15983E-04   -0.34082E-05  3600   0.283E-02    0.846E-02
DAV:  11    -0.196150047664E+03    0.45057E-05   -0.39925E-05  3456   0.255E-02    0.343E-02
DAV:  12    -0.196150047560E+03    0.10334E-06   -0.19530E-06  2312   0.981E-03
   1 F= -.19615005E+03 E0= -.19615005E+03  d E =-.181498E-32
  in kB      14.27297    14.42763    14.52132    -0.00000     0.00000    -0.01210
  external pressure =       14.41 kB  Pullay stress =        0.00 kB

S27 at 1.5 GPa, as DFT relaxed it:
P-1; a 6.838, b 10.154, c 11.136, α 72.1, β 88.9, γ 75.4
Rb 2i 0.019 0.374 0.301
Rb 2i 0.814 0.377 0.993
Rb 2i 0.773 0.960 0.029
Rb 2i 0.457 0.174 0.193
Sr 2i 0.257 0.007 0.511
Sr 2i 0.486 0.581 0.617
Sr 2i 0.849 0.667 0.392
Sr 2i 0.674 0.215 0.679
As 2i 0.987 0.065 0.250
As 2i 0.625 0.657 0.133
N 2i 0.555 0.814 0.488
N 2i 0.776 0.429 0.535
Rb has 3 or 4 As/N at 3.18–4.03 Å; Sr has 4 As/N at 2.48–3.33 Å.

VASP's OSZICAR for S27 at 1.5 GPa, and the stress from its OUTCAR, to which the script adds a correction for the finite basis (the Pulay stress):
       N       E                     dE             d eps       ncg     rms          rms(c)
DAV:   1    -0.392352876739E+03   -0.39235E+03   -0.81437E+00  4704   0.104E+01    0.438E+01
DAV:   2    -0.392205326738E+03    0.14755E+00   -0.11433E+00  6960   0.512E+00    0.254E+01
DAV:   3    -0.392158988658E+03    0.46338E-01   -0.39248E-01  5552   0.280E+00    0.400E+00
DAV:   4    -0.392152081215E+03    0.69074E-02   -0.16503E-01  6856   0.146E+00    0.191E+00
DAV:   5    -0.392150966783E+03    0.11144E-02   -0.24410E-02  6928   0.537E-01    0.103E+00
DAV:   6    -0.392151247890E+03   -0.28111E-03   -0.76848E-03  6696   0.243E-01    0.129E+00
DAV:   7    -0.392151269483E+03   -0.21594E-04   -0.86063E-04  7320   0.962E-02    0.894E-01
DAV:   8    -0.392151335781E+03   -0.66298E-04   -0.70036E-04  6328   0.730E-02    0.633E-01
DAV:   9    -0.392151245488E+03    0.90293E-04   -0.36201E-04  5936   0.676E-02    0.330E-01
DAV:  10    -0.392151249081E+03   -0.35924E-05   -0.83468E-05  4136   0.311E-02    0.230E-01
DAV:  11    -0.392151245362E+03    0.37189E-05   -0.29652E-05  4528   0.217E-02
   1 F= -.39215125E+03 E0= -.39215125E+03  d E =-.440799E-16
  in kB      14.24334    14.67307    14.89227    -0.15350     0.02697     0.11312
  external pressure =       14.60 kB  Pullay stress =        0.00 kB

S2 at 1.5 GPa, as DFT relaxed it:
P21/m; a 12.480, b 5.148, c 23.446, α 90.0, β 99.0, γ 90.0
Rb 2e 0.155 0.750 0.114
Rb 2e 0.386 0.250 0.000
Rb 2e 0.345 0.750 0.883
Rb 2e 0.117 0.250 0.002
Rb 2e 0.282 0.250 0.622
Rb 2e 0.605 0.750 0.509
Rb 2e 0.198 0.250 0.365
Rb 2e 0.092 0.750 0.469
Sr 2e 0.412 0.250 0.775
Sr 2e 0.087 0.250 0.219
Sr 2e 0.102 0.250 0.832
Sr 2e 0.403 0.250 0.172
Sr 2e 0.269 0.750 0.265
Sr 2e 0.231 0.750 0.733
Sr 2e 0.957 0.750 0.316
Sr 2e 0.544 0.750 0.678
As 2e 0.931 0.250 0.094
As 2e 0.564 0.250 0.902
As 2e 0.073 0.750 0.610
As 2e 0.401 0.750 0.394
N 2e 0.070 0.750 0.239
N 2e 0.429 0.750 0.753
N 2e 0.214 0.250 0.755
N 2e 0.286 0.250 0.246
Rb has 3 or 4 As/N at 3.15–4.04 Å; Sr has 4 As/N at 2.43–3.27 Å.

VASP's OSZICAR for S2 at 1.5 GPa, and the stress from its OUTCAR, to which the script adds a correction for the finite basis (the Pulay stress):
       N       E                     dE             d eps       ncg     rms          rms(c)
DAV:   1    -0.785095677974E+03   -0.78510E+03   -0.17027E+01  3952   0.105E+01    0.589E+01
DAV:   2    -0.784565557428E+03    0.53012E+00   -0.28729E+00  5168   0.603E+00    0.318E+01
DAV:   3    -0.784430774074E+03    0.13478E+00   -0.10114E+00  4736   0.316E+00    0.846E+00
DAV:   4    -0.784425209400E+03    0.55647E-02   -0.28683E-01  5296   0.118E+00    0.616E+00
DAV:   5    -0.784422307650E+03    0.29018E-02   -0.95817E-02  6528   0.556E-01    0.667E+00
DAV:   6    -0.784422718969E+03   -0.41132E-03   -0.97038E-03  6048   0.174E-01    0.744E+00
DAV:   7    -0.784425764397E+03   -0.30454E-02   -0.23661E-02  5112   0.375E-01    0.436E+00
DAV:   8    -0.784420982543E+03    0.47819E-02   -0.19767E-02  4992   0.335E-01    0.291E+00
DAV:   9    -0.784421312042E+03   -0.32950E-03   -0.33115E-03  4704   0.988E-02    0.237E+00
DAV:  10    -0.784421245621E+03    0.66421E-04   -0.81339E-04  4832   0.677E-02    0.211E+00
DAV:  11    -0.784420852202E+03    0.39342E-03   -0.56092E-04  4752   0.623E-02    0.170E+00
DAV:  12    -0.784420565922E+03    0.28628E-03   -0.59906E-04  4440   0.549E-02    0.102E+00
DAV:  13    -0.784420443505E+03    0.12242E-03   -0.34246E-04  4224   0.395E-02    0.432E-01
DAV:  14    -0.784420415668E+03    0.27837E-04   -0.11014E-04  3408   0.238E-02    0.220E-01
DAV:  15    -0.784420406483E+03    0.91852E-05   -0.24623E-05  2752   0.145E-02
   1 F= -.78442041E+03 E0= -.78442041E+03  d E =-.936437E-27
  in kB      14.64808    14.32802    15.29668     0.00000     0.00000     0.23394
  external pressure =       14.76 kB  Pullay stress =        0.00 kB

Rb3As at 1.5 GPa, as DFT relaxed it:
Fm-3m; a 8.151, b 8.151, c 8.151, α 90.0, β 90.0, γ 90.0
Rb 4a 0.000 0.000 0.000
Rb 8c 0.250 0.250 0.750
As 4b 0.500 0.000 0.000
Rb has 4 or 6 As at 3.53–4.08 Å.

VASP's OSZICAR for Rb3As at 1.5 GPa, and the stress from its OUTCAR, to which the script adds a correction for the finite basis (the Pulay stress):
       N       E                     dE             d eps       ncg     rms          rms(c)
DAV:   1    -0.634381244808E+02   -0.63438E+02   -0.95251E-01   764   0.633E+00    0.131E+01
DAV:   2    -0.634369186512E+02    0.12058E-02   -0.59965E-02  1248   0.127E+00    0.103E+01
DAV:   3    -0.634391194172E+02   -0.22008E-02   -0.33507E-02  1204   0.853E-01    0.881E+00
DAV:   4    -0.634371213677E+02    0.19980E-02   -0.72871E-03  1232   0.363E-01    0.130E+00
DAV:   5    -0.634372916040E+02   -0.17024E-03   -0.58097E-04   992   0.158E-01    0.279E+00
DAV:   6    -0.634371535553E+02    0.13805E-03   -0.62899E-04  1224   0.107E-01    0.188E-01
DAV:   7    -0.634371532344E+02    0.32090E-06   -0.11912E-05  1040   0.201E-02
   1 F= -.63437153E+02 E0= -.63437153E+02  d E =-.114653E-20
  in kB      14.92490    14.92490    14.92490     0.00000     0.00000     0.00000
  external pressure =       14.92 kB  Pullay stress =        0.00 kB

Sr3AsN at 1.5 GPa, as DFT relaxed it:
Pnma; a 7.135, b 10.060, c 7.065, α 90.0, β 90.0, γ 90.0
Sr 4c 0.485 0.750 0.563
Sr 8d 0.290 0.533 0.209
As 4c 0.965 0.250 0.507
N 4a 0.000 0.000 0.000
Sr has 4 or 5 As/N at 2.56–3.48 Å.

VASP's OSZICAR for Sr3AsN at 1.5 GPa, and the stress from its OUTCAR, to which the script adds a correction for the finite basis (the Pulay stress):
       N       E                     dE             d eps       ncg     rms          rms(c)
DAV:   1    -0.350655955676E+03   -0.35066E+03   -0.80717E+00  3632   0.128E+01    0.449E+01
DAV:   2    -0.350430806766E+03    0.22515E+00   -0.13884E+00  4224   0.444E+00    0.274E+01
DAV:   3    -0.350448932286E+03   -0.18126E-01   -0.53789E-01  4288   0.250E+00    0.532E+00
DAV:   4    -0.350427095279E+03    0.21837E-01   -0.10677E-01  4480   0.132E+00    0.259E+00
DAV:   5    -0.350427265859E+03   -0.17058E-03   -0.17572E-02  4240   0.626E-01    0.211E+00
DAV:   6    -0.350427082604E+03    0.18325E-03   -0.22930E-03  4472   0.267E-01    0.508E-02
DAV:   7    -0.350427057009E+03    0.25595E-04   -0.44233E-04  4400   0.801E-02    0.130E-01
DAV:   8    -0.350427060687E+03   -0.36784E-05   -0.30505E-05  3064   0.240E-02
   1 F= -.35042706E+03 E0= -.35042706E+03  d E =-.259654E-20
  in kB      14.48117    14.45977    14.62614     0.00000     0.00000     0.00000
  external pressure =       14.52 kB  Pullay stress =        0.00 kB

SrN2 at 1.5 GPa, as DFT relaxed it:
I4/mmm; a 3.756, b 3.756, c 6.238, α 90.0, β 90.0, γ 90.0
Sr 2a 0.000 0.000 0.000
N 4e 0.000 0.000 0.600
Sr has 10 N at 2.50–2.73 Å; N–N contacts of 1.24 Å.

VASP's OSZICAR for SrN2 at 1.5 GPa, and the stress from its OUTCAR, to which the script adds a correction for the finite basis (the Pulay stress):
       N       E                     dE             d eps       ncg     rms          rms(c)
DAV:   1    -0.395830701731E+02   -0.39583E+02   -0.59930E-01 15632   0.933E+00    0.818E+00
DAV:   2    -0.395817972543E+02    0.12729E-02   -0.17795E-02 21728   0.107E+00    0.547E+00
DAV:   3    -0.395820832298E+02   -0.28598E-03   -0.92148E-03 17160   0.620E-01    0.227E+00
DAV:   4    -0.395815569118E+02    0.52632E-03   -0.18985E-03 17056   0.283E-01    0.441E-01
DAV:   5    -0.395815738911E+02   -0.16979E-04   -0.85231E-05 22072   0.617E-02    0.131E-01
DAV:   6    -0.395815740081E+02   -0.11699E-06   -0.86433E-06 19544   0.174E-02
   1 F= -.39581574E+02 E0= -.39577651E+02  d E =-.784639E-02
  in kB      13.32282    13.32282    11.38319     0.00000    -0.00000     0.00000
  external pressure =       12.68 kB  Pullay stress =        0.00 kB

Rb at 1.5 GPa, as DFT relaxed it:
Fm-3m; a 6.490, b 6.490, c 6.490, α 90.0, β 90.0, γ 90.0
Rb 4b 0.500 0.000 0.000
Rb has 12 neighbours at 4.59 Å.

VASP's OSZICAR for Rb at 1.5 GPa, and the stress from its OUTCAR, to which the script adds a correction for the finite basis (the Pulay stress):
       N       E                     dE             d eps       ncg     rms          rms(c)
DAV:   1    -0.157823590418E+02   -0.15782E+02   -0.27914E-01  2288   0.123E+00    0.160E+00
DAV:   2    -0.157824769450E+02   -0.11790E-03   -0.12725E-02  3296   0.326E-01    0.194E+00
DAV:   3    -0.157833653593E+02   -0.88841E-03   -0.15769E-03  3152   0.108E-01    0.148E+00
DAV:   4    -0.157823482581E+02    0.10171E-02   -0.19348E-03  3376   0.118E-01    0.351E+00
DAV:   5    -0.157827124508E+02   -0.36419E-03   -0.38166E-03  2848   0.167E-01    0.484E-01
DAV:   6    -0.157827160416E+02   -0.35908E-05   -0.89360E-05  2688   0.332E-02    0.468E-01
DAV:   7    -0.157827204864E+02   -0.44448E-05   -0.10396E-04  3488   0.283E-02    0.441E-03
DAV:   8    -0.157827203660E+02    0.12042E-06   -0.98974E-07  2656   0.256E-03
   1 F= -.15782720E+02 E0= -.15781070E+02  d E =-.330045E-02
  in kB      13.99734    13.99734    13.99734     0.00000    -0.00000     0.00000
  external pressure =       14.00 kB  Pullay stress =        0.00 kB
